# Local structure and the atoms' vibrations: Dy3V3Pb2F32, polymorph F3

The nominal charges in Dy3V3Pb2F32 are Dy +3, V +5, Pb +4 and F -1.

Local structure and the atoms' vibrations of polymorph F3: near contacts, from the learned potential's harmonic phonons
Polymorph F3's values are those of ordering F3-1 (P1, 40 atoms) alone. It stands for 100% of the weight at 300 K, which is its own and that of any other orderings that weren't calculated and are assigned to it. It is periodic, so disorder among the sites isn't included.
| Pair | Contacts in the primitive cell | Mean length (Å) | Static variance (Å²) | Thermal σ² at 20 K (Å²) | At 300 K | Range of lengths (Å) | Range of σ² at 300 K |
| --- | --- | --- | --- | --- | --- | --- | --- |
| V–F | 18 | 1.790 | 0.0091 | 0.0021 | 0.0026 | 1.686 to 1.995 | 0.0016 to 0.0052 |
| Dy–F | 24 | 2.285 | 0.0100 | 0.0032 | 0.0073 | 2.155 to 2.556 | 0.0037 to 0.0213 |
| Pb–F | 13 | 2.078 | 0.0029 | 0.0022 | 0.0033 | 1.954 to 2.207 | 0.0018 to 0.0073 |

The atoms' vibrations in F3, where β is the reduced partition function ratio for a nominal isotope one unit heavier than the element's mean mass
| Element | Kinetic energy at 300 K (meV) | Mean force constant (N/m) | 1000 ln β per mass unit at 300 K | At 600 K |
| --- | --- | --- | --- | --- |
| F | 47.72 | 149 | 17.30 | 4.65 |
| V | 53.91 | 716 | 11.27 | 3.15 |
| Dy | 40.78 | 266 | 0.47 | 0.12 |
| Pb | 41.59 | 493 | 0.52 | 0.14 |

Limits and warnings
The motion is harmonic, so the peaks are symmetric. These values have no error bar of their own. In a shaken cell the potential's harmonic forces are 1.01 times r²SCAN+rVV10's, and σ² goes as the inverse square root of that ratio when cold and as its inverse when hot.
With the force constants interpolated between the supercell's own wave vectors, F3 has imaginary modes down to 0.12i THz, which are left out of any sum that meets them. At q = (−1/14, 1/14, 1/7) in the conventional cell's reciprocal axes, interpolation gives 0.12i THz, and a supercell that holds that wave vector gives 0.26 THz. So that mode is an artefact of the interpolation.
In F3 44% of the rms force at 600 K isn't harmonic, so its values at that temperature and above are rough.
No separate long-range electric term is added to the phonons, so the splitting of longitudinal from transverse optical modes is missing at Γ and rough near it.
Neutrons are strongly absorbed by natural Dy, and that absorption is left out.

Wall time and hardware
The phonons, the pair distributions and the neutron spectra together, in the learned potential, for F3 (40 atoms in the cell): 20 s on one H100 and 20 CPU cores, both shared with up to five other calculations.
